# Searches of neighbouring compositions: K2NaCa6Ta6Tl2CuO24

DFT here is VASP in r²SCAN+rVV10. “The potential” is a learned interatomic potential.

CaTa2Tl2O7, as DFT relaxed it:
Cmc21; a 23.888, b 5.403, c 5.478, α 90.0, β 90.0, γ 90.0
Ca 4a 0.000 0.745 0.286
Ta 8b 0.414 0.750 0.247
Tl 8b 0.196 0.757 0.299
O 8b 0.162 0.330 0.246
O 8b 0.091 0.060 0.926
O 8b 0.064 0.541 0.022
O 4a 0.000 0.170 0.214
Ca has 8 O at 2.33–2.54 Å; Ta has 6 O at 1.86–2.11 Å; Tl has 3 O at 2.46–2.77 Å.

The relaxation of CaTa2Tl2O7 on the coarser k-mesh, printed by the script:
step   energy/eV  volume/Å³  force/(eV/Å)  pressure/GPa  cycles
   1  -582.50944    354.113        0.1566         0.672      12
   2  -582.48739    347.066        0.1637         1.941      13
   3  -582.52579    353.511        0.0245         0.022      13

VASP's OSZICAR for CaTa2Tl2O7, on the final 5×4×2 k-mesh:
       N       E                     dE             d eps       ncg     rms          rms(c)
DAV:   1    -0.582506797839E+03   -0.58251E+03   -0.70391E+00  6904   0.183E+01    0.768E+01
DAV:   2    -0.582504097994E+03    0.26998E-02   -0.51895E-01  8568   0.518E+00    0.529E+01
DAV:   3    -0.582524280300E+03   -0.20182E-01   -0.26551E-01  9032   0.371E+00    0.875E+00
DAV:   4    -0.582499679172E+03    0.24601E-01   -0.10043E-01  8600   0.256E+00    0.839E-01
DAV:   5    -0.582502039173E+03   -0.23600E-02   -0.27842E-02  8720   0.689E-01    0.239E-01
DAV:   6    -0.582501310224E+03    0.72895E-03   -0.20108E-03  8672   0.304E-01    0.164E-01
DAV:   7    -0.582501371330E+03   -0.61106E-04   -0.16623E-03  8200   0.184E-01    0.192E-01
DAV:   8    -0.582501299851E+03    0.71479E-04   -0.40844E-04  7440   0.142E-01    0.494E-02
DAV:   9    -0.582501315297E+03   -0.15446E-04   -0.15973E-04  7464   0.544E-02    0.385E-02
DAV:  10    -0.582501305806E+03    0.94916E-05   -0.56338E-06  3872   0.296E-02    0.257E-02
DAV:  11    -0.582501304246E+03    0.15597E-05   -0.39387E-05  6008   0.268E-02
   1 F= -.58250130E+03 E0= -.58250130E+03  d E =-.224416E-24

KCaTaO4, as DFT relaxed it:
P-421m; a 5.592, b 5.592, c 12.679, α 90.0, β 90.0, γ 90.0
K 4e 0.239 0.261 0.594
Ca 4e 0.224 0.276 0.907
Ta 4e 0.747 0.247 0.764
O 4e 0.776 0.724 0.382
O 4e 0.700 0.800 0.075
O 4d 0.500 0.500 0.780
O 2c 0.500 0.000 0.246
O 2c 0.000 0.500 0.199
K has 8 O at 2.69–3.07 Å; Ca has 7 O at 2.22–2.62 Å; Ta has 6 O at 1.86–2.08 Å.

The relaxation of KCaTaO4 on the coarser k-mesh, printed by the script:
step   energy/eV  volume/Å³  force/(eV/Å)  pressure/GPa  cycles
   1   -460.1414    396.964        0.2217         0.204      13
   2  -460.15088    396.498        0.0104         0.001      12

VASP's OSZICAR for KCaTaO4, on the final 4×4×2 k-mesh:
       N       E                     dE             d eps       ncg     rms          rms(c)
DAV:   1    -0.460812692083E+03   -0.46081E+03   -0.94947E+00  5296   0.176E+01    0.749E+01
DAV:   2    -0.460368502897E+03    0.44419E+00   -0.17617E+00  5928   0.111E+01    0.514E+01
DAV:   3    -0.460227442939E+03    0.14106E+00   -0.16943E+00  5984   0.789E+00    0.867E+00
DAV:   4    -0.460157185184E+03    0.70258E-01   -0.46505E-01  5888   0.537E+00    0.505E+00
DAV:   5    -0.460167349343E+03   -0.10164E-01   -0.15905E-01  6336   0.149E+00    0.244E+00
DAV:   6    -0.460162150484E+03    0.51989E-02   -0.50475E-02  6288   0.137E+00    0.159E+00
DAV:   7    -0.460163160313E+03   -0.10098E-02   -0.84334E-03  5680   0.401E-01    0.680E-01
DAV:   8    -0.460161798920E+03    0.13614E-02   -0.29132E-03  6200   0.367E-01    0.198E-01
DAV:   9    -0.460161638968E+03    0.15995E-03   -0.94476E-04  5728   0.121E-01    0.890E-02
DAV:  10    -0.460161620561E+03    0.18406E-04   -0.92420E-05  5184   0.521E-02    0.137E-01
DAV:  11    -0.460161601991E+03    0.18570E-04   -0.68427E-05  4616   0.488E-02    0.631E-02
DAV:  12    -0.460161598969E+03    0.30222E-05   -0.87921E-06  2784   0.255E-02
   1 F= -.46016160E+03 E0= -.46016160E+03  d E =-.618111E-25

TaTl3O4, as DFT relaxed it:
C2/c; a 12.759, b 8.310, c 5.564, α 90.0, β 108.8, γ 90.0
Ta 4e 0.000 0.099 0.250
Tl 4e 0.000 0.643 0.250
Tl 8f 0.241 0.383 0.236
O 8f 0.919 0.914 0.010
O 8f 0.889 0.246 0.059
Ta has 6 O at 1.91–2.08 Å; Tl has 3 or 4 O at 2.41–2.85 Å.

The relaxation of TaTl3O4 on the coarser k-mesh, printed by the script:
step   energy/eV  volume/Å³  force/(eV/Å)  pressure/GPa  cycles
   1  -492.53784    278.379        0.1477          0.92       9
   2  -492.53467    283.972        0.1234         0.102      14
   3  -492.55465    279.492        0.0302         0.114      12
   4  -492.55551    279.329        0.0036         0.031      14

VASP's OSZICAR for TaTl3O4, on the final 5×4×4 k-mesh:
       N       E                     dE             d eps       ncg     rms          rms(c)
DAV:   1    -0.492744216408E+03   -0.49274E+03   -0.45331E+00  8044   0.175E+01    0.588E+01
DAV:   2    -0.492546452972E+03    0.19776E+00   -0.79777E-01  9300   0.951E+00    0.366E+01
DAV:   3    -0.492560360833E+03   -0.13908E-01   -0.19932E-01  9468   0.379E+00    0.387E+00
DAV:   4    -0.492558572780E+03    0.17881E-02   -0.15917E-02  9812   0.136E+00    0.378E-01
DAV:   5    -0.492558233703E+03    0.33908E-03   -0.43671E-03  9436   0.690E-01    0.144E-01
DAV:   6    -0.492558170546E+03    0.63157E-04   -0.77697E-04  9620   0.236E-01    0.440E-02
DAV:   7    -0.492558161991E+03    0.85547E-05   -0.97549E-05  8588   0.828E-02    0.229E-02
DAV:   8    -0.492558164164E+03   -0.21723E-05   -0.73445E-06  5036   0.232E-02
   1 F= -.49255816E+03 E0= -.49255816E+03  d E =-.579384E-52

NaCaTaO4, as DFT relaxed it:
P21/c; a 5.324, b 5.777, c 11.811, α 90.0, β 91.6, γ 90.0
Na 4e 0.239 0.077 0.247
Ca 4e 0.256 0.527 0.087
Ta 4e 0.755 0.045 0.079
O 4e 0.556 0.788 0.997
O 4e 0.351 0.470 0.276
O 4e 0.127 0.646 0.895
O 4e 0.926 0.389 0.409
Na has 4 O at 2.26–2.37 Å; Ca has 6 O at 2.29–2.45 Å; Ta has 5 O at 1.86–2.10 Å, not counting longer bonds.

The relaxation of NaCaTaO4 on the coarser k-mesh, printed by the script:
step   energy/eV  volume/Å³  force/(eV/Å)  pressure/GPa  cycles
   1  -440.42264    365.305        0.2514         0.014       8
   2   -440.4363    363.161        0.0176        -0.006      12

VASP's OSZICAR for NaCaTaO4, on the final 5×4×2 k-mesh:
       N       E                     dE             d eps       ncg     rms          rms(c)
DAV:   1    -0.440614657660E+03   -0.44061E+03   -0.69428E+00  6560   0.130E+01    0.855E+01
DAV:   2    -0.440448212565E+03    0.16645E+00   -0.73282E-01  8512   0.643E+00    0.544E+01
DAV:   3    -0.440466587856E+03   -0.18375E-01   -0.22206E-01  8736   0.230E+00    0.149E+00
DAV:   4    -0.440456251228E+03    0.10337E-01   -0.74601E-02  8704   0.158E+00    0.622E-01
DAV:   5    -0.440455583409E+03    0.66782E-03   -0.68150E-03  8664   0.441E-01    0.266E-01
DAV:   6    -0.440455601854E+03   -0.18445E-04   -0.54379E-04  8928   0.151E-01    0.804E-02
DAV:   7    -0.440455607076E+03   -0.52215E-05   -0.84393E-05  7104   0.488E-02    0.443E-02
DAV:   8    -0.440455603558E+03    0.35181E-05   -0.92107E-06  4752   0.329E-02
   1 F= -.44045560E+03 E0= -.44045560E+03  d E =-.241586E-52

Ca2Ta2O7, as DFT relaxed it:
P21; a 7.661, b 5.464, c 13.415, α 90.0, β 98.3, γ 90.0
Ca 2a 0.272 0.766 0.091
Ca 2a 0.361 0.333 0.435
Ca 2a 0.783 0.752 0.123
Ca 2a 0.859 0.264 0.405
Ta 2a 0.026 0.263 0.114
Ta 2a 0.086 0.778 0.324
Ta 2a 0.531 0.264 0.113
Ta 2a 0.579 0.773 0.322
O 2a 0.426 0.544 0.595
O 2a 0.483 0.453 0.818
O 2a 0.173 0.349 0.699
O 2a 0.229 0.670 0.915
O 2a 0.365 0.052 0.573
O 2a 0.387 0.969 0.779
O 2a 0.451 0.045 0.982
O 2a 0.868 0.572 0.614
O 2a 0.961 0.544 0.019
O 2a 0.999 0.464 0.224
O 2a 0.087 0.574 0.437
O 2a 0.277 0.335 0.108
O 2a 0.326 0.678 0.302
O 2a 0.072 0.948 0.179
Ca has 6 to 8 O at 2.28–2.74 Å; Ta has 5 or 6 O at 1.82–2.19 Å, not counting longer bonds.

The relaxation of Ca2Ta2O7 on the coarser k-mesh, printed by the script:
step   energy/eV  volume/Å³  force/(eV/Å)  pressure/GPa  cycles
   1  -809.21661    563.919        0.2208        -1.089      10
   2  -809.27299    556.185        0.1204        -0.469      12
   3  -809.28315    555.125        0.0706         0.242      11
   4  -809.28826    555.663        0.0151         0.021      12

VASP's OSZICAR for Ca2Ta2O7, on the final 4×3×2 k-mesh:
       N       E                     dE             d eps       ncg     rms          rms(c)
DAV:   1    -0.809952016110E+03   -0.80995E+03   -0.14111E+01  7360   0.151E+01    0.120E+02
DAV:   2    -0.809284181181E+03    0.66783E+00   -0.23436E+00  8784   0.102E+01    0.725E+01
DAV:   3    -0.809340761927E+03   -0.56581E-01   -0.87658E-01  9992   0.436E+00    0.644E+00
DAV:   4    -0.809303510461E+03    0.37251E-01   -0.50691E-01  9112   0.303E+00    0.127E+00
DAV:   5    -0.809293565032E+03    0.99454E-02   -0.60801E-02  9376   0.111E+00    0.478E-01
DAV:   6    -0.809293753779E+03   -0.18875E-03   -0.42386E-03  9136   0.300E-01    0.292E-01
DAV:   7    -0.809293731626E+03    0.22153E-04   -0.11172E-03  9288   0.143E-01    0.768E-02
DAV:   8    -0.809293676271E+03    0.55355E-04   -0.22971E-04  8112   0.926E-02    0.323E-02
DAV:   9    -0.809293674801E+03    0.14700E-05   -0.64797E-05  6192   0.402E-02
   1 F= -.80929367E+03 E0= -.80929367E+03  d E =-.662175E-20

TaTl5O5, as DFT relaxed it:
Cmc21; a 10.726, b 11.731, c 13.594, α 90.0, β 90.0, γ 90.0
Ta 4a 0.500 0.753 0.894
Ta 4a 0.500 0.991 0.482
Tl 4a 0.500 0.263 0.103
Tl 4a 0.500 0.512 0.758
Tl 8b 0.836 0.016 0.002
Tl 8b 0.660 0.967 0.744
Tl 8b 0.665 0.208 0.613
Tl 8b 0.663 0.242 0.867
O 4a 0.500 0.935 0.345
O 4a 0.500 0.056 0.617
O 4a 0.500 0.177 0.261
O 4a 0.500 0.311 0.531
O 8b 0.635 0.886 0.515
O 8b 0.633 0.646 0.859
O 8b 0.622 0.877 0.942
Ta has 6 O at 1.95–2.10 Å; Tl has 2 to 4 O at 2.37–2.93 Å.

The relaxation of TaTl5O5 on the coarser k-mesh, printed by the script:
step    energy/eV  volume/Å³  force/(eV/Å)  pressure/GPa  cycles
   1  -1437.50086    908.369        0.1875         -1.35       9
   2  -1437.64386    890.322        0.1933        -0.949      12
   3   -1437.7804     866.22        0.1053        -0.364      13
   4  -1437.80326     851.98        0.0148         0.062      12
   5  -1437.80414    854.215         0.004         0.034      15
   6  -1437.80232    858.998        0.0076        -0.153      21
   7  -1437.80406    855.572        0.0022        -0.071      13
   8  -1437.76089    855.572        0.0776        -0.022      10
   9   -1437.7258    838.574        0.0853         0.635      12
  10  -1437.76463    855.231        0.0092        -0.036      14

VASP's OSZICAR for TaTl5O5, on the final 3×3×2 k-mesh:
       N       E                     dE             d eps       ncg     rms          rms(c)
DAV:   1    -0.143793185843E+04   -0.14379E+04   -0.11172E+01  5952   0.180E+01    0.785E+01
DAV:   2    -0.143776147112E+04    0.17039E+00   -0.13553E+00  7536   0.668E+00    0.523E+01
DAV:   3    -0.143779586262E+04   -0.34391E-01   -0.52571E-01  7626   0.389E+00    0.495E+00
DAV:   4    -0.143776418330E+04    0.31679E-01   -0.13373E-01  7815   0.218E+00    0.108E+00
DAV:   5    -0.143776471904E+04   -0.53575E-03   -0.19162E-02  7167   0.661E-01    0.224E-01
DAV:   6    -0.143776454921E+04    0.16983E-03   -0.18518E-03  7473   0.301E-01    0.182E-01
DAV:   7    -0.143776463207E+04   -0.82856E-04   -0.69050E-04  6348   0.101E-01    0.473E-02
DAV:   8    -0.143776461872E+04    0.13343E-04   -0.16165E-04  5466   0.716E-02    0.396E-02
DAV:   9    -0.143776462338E+04   -0.46581E-05   -0.48642E-05  3945   0.299E-02
   1 F= -.14377646E+04 E0= -.14377646E+04  d E =-.529068E-84

TaTlO3, as DFT relaxed it:
C2/c; a 13.018, b 7.519, c 13.011, α 90.0, β 109.9, γ 90.0
Ta 4c 0.750 0.750 0.000
Ta 4b 0.000 0.500 0.000
Ta 4a 0.000 0.000 0.500
Ta 4e 0.500 0.753 0.750
Tl 8f 0.239 0.570 0.759
Tl 4d 0.250 0.750 0.000
Tl 4e 0.000 0.764 0.750
O 8f 0.344 0.755 0.656
O 8f 0.845 0.935 0.971
O 8f 0.343 0.064 0.965
O 8f 0.529 0.935 0.654
O 8f 0.970 0.750 0.530
O 8f 0.534 0.564 0.657
Ta has 6 O at 1.97–2.01 Å; Tl has 6 O at 2.63–2.97 Å.

The relaxation of TaTlO3 on the coarser k-mesh, printed by the script:
step    energy/eV  volume/Å³  force/(eV/Å)  pressure/GPa  cycles
   1  -1065.51277      603.5        0.1286        -1.166       8
   2  -1065.55162     598.71        0.0108         0.039      11

VASP's OSZICAR for TaTlO3, on the final 4×4×2 k-mesh:
       N       E                     dE             d eps       ncg     rms          rms(c)
DAV:   1    -0.106569484426E+04   -0.10657E+04   -0.12317E+01 10056   0.187E+01    0.108E+02
DAV:   2    -0.106568501415E+04    0.98301E-02   -0.82710E-01 13400   0.454E+00    0.720E+01
DAV:   3    -0.106569250899E+04   -0.74948E-02   -0.13895E-01 12104   0.189E+00    0.805E+00
DAV:   4    -0.106568649172E+04    0.60173E-02   -0.23706E-02 13280   0.860E-01    0.499E-01
DAV:   5    -0.106568651425E+04   -0.22534E-04   -0.14953E-03 14152   0.215E-01    0.413E-01
DAV:   6    -0.106568646755E+04    0.46708E-04   -0.13198E-04 10600   0.722E-02    0.475E-02
DAV:   7    -0.106568646367E+04    0.38733E-05   -0.14005E-05  6256   0.338E-02
   1 F= -.10656865E+04 E0= -.10656865E+04  d E =-.927778E-30

K3Ca2TaO6, as DFT relaxed it:
C2/m; a 5.804, b 10.040, c 6.361, α 90.0, β 107.7, γ 90.0
K 4h 0.500 0.329 0.500
K 2d 0.500 0.000 0.500
Ca 4g 0.500 0.166 0.000
Ta 2a 0.000 0.000 0.000
O 8j 0.793 0.855 0.815
O 4i 0.772 0.000 0.186
K has 6 O at 2.64–2.90 Å; Ca has 6 O at 2.35–2.36 Å; Ta has 6 O at 2.02 Å.

The relaxation of K3Ca2TaO6 on the coarser k-mesh, printed by the script:
step   energy/eV  volume/Å³  force/(eV/Å)  pressure/GPa  cycles
   1  -166.47055    179.295        0.0307        -1.399       9
   2  -166.48197    176.535        0.0041         0.015      12

VASP's OSZICAR for K3Ca2TaO6, on the final 5×5×4 k-mesh:
       N       E                     dE             d eps       ncg     rms          rms(c)
DAV:   1    -0.166523525998E+03   -0.16652E+03   -0.27044E+00  6184   0.125E+01    0.450E+01
DAV:   2    -0.166479999292E+03    0.43527E-01   -0.24204E-01  7624   0.520E+00    0.293E+01
DAV:   3    -0.166487148682E+03   -0.71494E-02   -0.89472E-02  8144   0.185E+00    0.841E-01
DAV:   4    -0.166482418907E+03    0.47298E-02   -0.38909E-02  7856   0.142E+00    0.432E-01
DAV:   5    -0.166481980493E+03    0.43841E-03   -0.41139E-03  7600   0.431E-01    0.299E-01
DAV:   6    -0.166481931511E+03    0.48982E-04   -0.26490E-04  7296   0.146E-01    0.812E-02
DAV:   7    -0.166481926823E+03    0.46874E-05   -0.84468E-05  7328   0.569E-02    0.217E-02
DAV:   8    -0.166481925151E+03    0.16718E-05   -0.29310E-06  3944   0.210E-02
   1 F= -.16648193E+03 E0= -.16648193E+03  d E =-.339511E-31

Na3TaO4, as DFT relaxed it:
C2/m; a 11.030, b 12.880, c 5.683, α 90.0, β 109.4, γ 90.0
Na 4f 0.250 0.250 0.500
Na 4g 0.500 0.762 0.000
Na 2a 0.000 0.000 0.000
Na 8j 0.248 0.128 0.021
Na 4h 0.500 0.124 0.500
Na 2b 0.500 0.000 0.000
Ta 4i 0.739 0.000 0.474
Ta 4h 0.500 0.633 0.500
O 8j 0.645 0.891 0.268
O 8j 0.121 0.111 0.309
O 4i 0.347 0.000 0.290
O 8j 0.605 0.730 0.727
O 4i 0.112 0.000 0.698
Na has 6 O at 2.26–2.72 Å; Ta has 6 O at 1.88–2.19 Å.

The relaxation of Na3TaO4 on the coarser k-mesh, printed by the script:
step   energy/eV  volume/Å³  force/(eV/Å)  pressure/GPa  cycles
   1  -416.74359    387.009        0.1144        -1.197      10
   2  -416.77791    380.767        0.0229        -0.011      10

VASP's OSZICAR for Na3TaO4, on the final 5×3×3 k-mesh:
       N       E                     dE             d eps       ncg     rms          rms(c)
DAV:   1    -0.417072521739E+03   -0.41707E+03   -0.66572E+00  6008   0.135E+01    0.801E+01
DAV:   2    -0.416781917372E+03    0.29060E+00   -0.77685E-01  7400   0.629E+00    0.518E+01
DAV:   3    -0.416787383736E+03   -0.54664E-02   -0.17893E-01  8504   0.299E+00    0.152E+00
DAV:   4    -0.416780245792E+03    0.71379E-02   -0.27016E-02  8232   0.102E+00    0.602E-01
DAV:   5    -0.416779205491E+03    0.10403E-02   -0.42889E-03  7792   0.460E-01    0.176E-01
DAV:   6    -0.416779301287E+03   -0.95797E-04   -0.64019E-04  6920   0.158E-01    0.467E-02
DAV:   7    -0.416779308171E+03   -0.68840E-05   -0.59355E-05  6128   0.450E-02
   1 F= -.41677931E+03 E0= -.41677931E+03  d E =-.332525E-29

The lowest states of the two searches for KNaCa3Ta3TlO12, in the potential:
group  atoms  Å³/atom  meV/atom
P1        42    15.14       0.0
P-1       42    15.19       0.1
P1        42    15.15       0.6
P1        42    15.16       2.0
Cm        42    15.70       2.1
Cm        42    15.47       2.2
Cm        42    15.47       2.2
P1        42    15.29       2.7
P1        42    15.25       2.7
Cm        42    15.49       3.0
P1        42    15.29       3.4
P1        42    15.26       3.4

The lowest of them:
P1; a 6.710, b 8.144, c 12.542, α 107.1, β 103.2, γ 90.1
K 0.296 0.035 0.351
K 0.606 0.023 0.023
Na 0.796 0.991 0.387
Na 0.123 0.000 0.051
Ca 0.719 0.366 0.241
Ca 0.915 0.661 0.134
Ca 0.060 0.362 0.910
Ca 0.248 0.653 0.796
Ca 0.390 0.364 0.576
Ca 0.579 0.656 0.468
Ta 0.218 0.373 0.236
Ta 0.419 0.656 0.135
Ta 0.556 0.378 0.917
Ta 0.754 0.636 0.799
Ta 0.883 0.369 0.570
Ta 0.079 0.636 0.458
Tl 0.674 0.995 0.723
Tl 0.138 0.013 0.655
O 0.345 0.216 0.893
O 0.297 0.804 0.497
O 0.467 0.579 0.273
O 0.213 0.810 0.152
O 0.353 0.581 0.964
O 0.290 0.437 0.407
O 0.166 0.457 0.102
O 0.409 0.212 0.200
O 0.657 0.208 0.520
O 0.645 0.819 0.184
O 0.810 0.570 0.939
O 0.554 0.795 0.819
O 0.679 0.564 0.627
O 0.631 0.460 0.086
O 0.499 0.436 0.771
O 0.761 0.217 0.901
O 0.993 0.210 0.192
O 0.974 0.801 0.844
O 0.137 0.565 0.600
O 0.882 0.800 0.485
O 0.006 0.568 0.291
O 0.962 0.434 0.741
O 0.827 0.448 0.433
O 0.077 0.204 0.531
K has 5 or 6 O at 2.57–3.02 Å; Na has 4 O at 2.25–2.59 Å; Ca has 6 O at 2.24–2.49 Å; Ta has 5 or 6 O at 1.84–2.23 Å, not counting longer bonds; Tl has 2 or 4 O at 2.37–2.96 Å.

The lowest states of the two searches for K2NaCa3Ta3O12, in the potential:
group  atoms  Å³/atom  meV/atom
P1        42    13.51       0.0
P-1       42    13.85       1.7
P-1       42    13.86       1.7
P-1       42    13.88       1.7
C2        42    13.95       2.9
P1        42    13.94       2.9
P1        42    13.94       2.9
C2        42    13.95       2.9
P1        42    13.95       3.0
P1        42    13.95       3.0
P1        42    13.88       3.2
Aem2      42    13.94       3.3

The lowest of them:
P1; a 6.823, b 7.744, c 11.848, α 99.4, β 103.1, γ 106.4
K 0.119 0.228 0.794
K 0.559 0.609 0.880
K 0.120 0.728 0.793
K 0.556 0.108 0.877
Na 0.868 0.267 0.197
Na 0.882 0.768 0.205
Ca 0.414 0.878 0.111
Ca 0.780 0.059 0.457
Ca 0.250 0.453 0.552
Ca 0.415 0.384 0.117
Ca 0.764 0.553 0.443
Ca 0.256 0.950 0.549
Ta 0.984 0.999 0.007
Ta 0.325 0.165 0.333
Ta 0.682 0.336 0.662
Ta 0.982 0.495 0.006
Ta 0.324 0.664 0.333
Ta 0.685 0.838 0.663
O 0.967 0.235 0.977
O 0.725 0.943 0.055
O 0.583 0.234 0.277
O 0.139 0.141 0.179
O 0.373 0.439 0.381
O 0.097 0.121 0.413
O 0.926 0.381 0.591
O 0.519 0.186 0.491
O 0.711 0.100 0.687
O 0.403 0.277 0.684
O 0.273 0.566 0.989
O 0.842 0.451 0.830
O 0.021 0.764 0.036
O 0.722 0.445 0.052
O 0.581 0.697 0.275
O 0.138 0.519 0.178
O 0.295 0.897 0.291
O 0.096 0.635 0.412
O 0.930 0.881 0.594
O 0.522 0.817 0.491
O 0.650 0.569 0.622
O 0.404 0.769 0.684
O 0.274 0.064 0.990
O 0.842 0.884 0.831
K has 7 to 9 O at 2.53–3.05 Å; Na has 5 O at 2.32–2.62 Å; Ca has 5 or 7 O at 2.28–2.67 Å; Ta has 6 O at 1.92–2.04 Å.

The lowest states of the two searches for K2Ca3Ta3TlO12, in the potential:
group  atoms  Å³/atom  meV/atom
C2        42    14.43       0.0
C2        42    14.43       0.0
Pc        42    14.43       0.5
P1        42    14.43       0.5
Cm        42    14.43       0.8
Cm        42    14.43       0.8
P1        42    14.41       1.8
P1        42    14.41       1.8
P1        42    14.43       1.8
P1        42    14.43       1.8
P1        42    14.41       2.0
P1        42    14.41       2.0

The lowest of them:
C2; a 16.780, b 5.580, c 12.952, α 90.0, β 91.4, γ 90.0
K 4c 0.921 0.006 0.407
K 4c 0.749 0.987 0.596
Ca 4c 0.901 0.024 0.093
Ca 4c 0.602 0.024 0.095
Ca 4c 0.748 0.979 0.907
Ta 4c 0.914 0.005 0.773
Ta 4c 0.578 0.005 0.775
Ta 4c 0.754 0.999 0.246
Tl 4c 0.585 0.007 0.414
O 4c 0.501 0.260 0.804
O 4c 0.991 0.260 0.804
O 4c 0.891 0.948 0.925
O 4c 0.923 0.003 0.629
O 4c 0.660 0.740 0.760
O 4c 0.663 0.245 0.783
O 4c 0.669 0.236 0.242
O 4c 0.673 0.740 0.220
O 4c 0.604 0.947 0.927
O 4c 0.751 0.040 0.083
O 4c 0.562 0.005 0.632
O 4c 0.762 0.967 0.388
K has 7 or 9 O at 2.66–3.19 Å; Ca has 7 O at 2.21–2.74 Å; Ta has 6 O at 1.85–2.12 Å; Tl has 6 O at 2.53–3.01 Å.

The lowest states of the two searches for KCaTaO4, in the potential:
group   atoms  Å³/atom  meV/atom
P-421m     28    14.18       0.0
P-421m     28    14.18       0.0
Cmcm       14    13.62       0.1
Pca21      28    14.14       1.7
Pca21      28    14.14       1.7
I-42m      28    14.19       1.7
C2         28    14.19       1.7
P21/c      28    14.15       2.8
P21/c      28    14.15       2.8
Iba2       28    14.14       3.3
Iba2       28    14.14       3.3
C2         42    14.24       7.8

The lowest of them:
P-421m; a 5.594, b 5.594, c 12.686, α 90.0, β 90.0, γ 90.0
K 4e 0.239 0.261 0.594
Ca 4e 0.224 0.276 0.906
Ta 4e 0.747 0.247 0.764
O 4e 0.775 0.725 0.382
O 4e 0.701 0.799 0.076
O 4d 0.500 0.500 0.779
O 2c 0.500 0.000 0.245
O 2c 0.000 0.500 0.200
K has 8 O at 2.70–3.07 Å; Ca has 7 O at 2.23–2.62 Å; Ta has 6 O at 1.86–2.07 Å.

The lowest states of the two searches for NaCaTaO4, in the potential:
group   atoms  Å³/atom  meV/atom
P21/c      28    13.05       0.0
P-1        14    13.20       3.1
P-1        14    13.20       3.1
Pc         56    12.91       7.2
P1         28    12.90       7.8
P21/c      56    12.94       8.0
P21        28    12.88       9.6
P1         56    12.92       9.7
P4322      28    13.34       9.8
P4322      28    14.21      14.0
P21212     28    13.09      14.3
P-1        56    12.80      16.2

The lowest of them:
P21/c; a 5.342, b 5.781, c 11.832, α 90.0, β 91.5, γ 90.0
Na 4e 0.241 0.071 0.247
Ca 4e 0.255 0.527 0.086
Ta 4e 0.756 0.045 0.079
O 4e 0.555 0.788 0.998
O 4e 0.348 0.471 0.277
O 4e 0.129 0.647 0.896
O 4e 0.926 0.390 0.410
Na has 4 O at 2.26–2.40 Å; Ca has 6 O at 2.30–2.46 Å; Ta has 5 O at 1.86–2.11 Å, not counting longer bonds.

The lowest states of the two searches for CaTaTlO4, in the potential:
group  atoms  Å³/atom  meV/atom
P-1       28    15.74       0.0
P-1       28    15.74       0.0
Cm        42    15.68       2.7
Cm        42    15.68       2.7
P1        56    15.74       3.6
P1        56    15.74       3.6
P1        28    15.82      15.2
Pca21     28    15.00      15.8
Pca21     28    15.00      15.8
P1        28    15.70      16.0
P1        28    15.70      16.0
Cc        14    15.69      17.7

The lowest of them:
P-1; a 6.755, b 8.118, c 8.445, α 103.5, β 100.9, γ 92.2
Ca 2i 0.088 0.588 0.352
Ca 2i 0.588 0.088 0.351
Ta 2i 0.593 0.593 0.373
Ta 2i 0.094 0.093 0.373
Tl 2i 0.112 0.203 0.000
Tl 2i 0.392 0.711 0.000
O 2i 0.351 0.564 0.213
O 2i 0.878 0.657 0.558
O 2i 0.242 0.458 0.786
O 2i 0.900 0.122 0.558
O 2i 0.851 0.057 0.213
O 2i 0.378 0.156 0.558
O 2i 0.744 0.951 0.788
O 2i 0.402 0.622 0.558
Ca has 6 O at 2.29–2.44 Å; Ta has 6 O at 1.88–2.20 Å; Tl has 2 O at 2.44–2.49 Å.

The lowest states of the two searches for CaTaCuO4, in the potential:
group  atoms  Å³/atom  meV/atom
C2/m      14    16.03       0.0
P-1       14    16.03       0.0
P-1       14    16.01       0.0
P-1       56    15.99       0.1
C2/c      14    15.91       1.4
P-1       14    15.90       1.4
P-1       14    15.89       1.5
P-1       14    12.65      13.0
P-1       14    12.65      13.0
P1        14    14.03      21.9
P-1       14    12.62      29.5
Pbcn      28    12.26      31.6

The lowest of them:
P-1; a 5.149, b 5.378, c 8.602, α 87.3, β 72.7, γ 80.8
Ca 2i 0.825 0.500 0.350
Ta 2i 0.311 0.000 0.376
Cu 2i 0.306 0.220 0.000
O 2i 0.582 0.786 0.221
O 2i 0.971 0.221 0.551
O 2i 0.804 0.787 0.779
O 2i 0.478 0.779 0.551
Ca has 6 O at 2.28–2.45 Å; Ta has 6 O at 1.89–2.16 Å; Cu has 2 O at 1.82 Å.

The lowest states of the two searches for Ca2Ta3TlO10, in the potential:
group  atoms  Å³/atom  meV/atom
P21       64    13.80       0.0
P21       64    13.80       0.0
P21/m     64    13.76       0.2
P21/m     64    13.76       0.2
P21/m     64    13.77       0.2
P-1       64    13.80       0.5
P-1       64    13.80       0.5
P1        64    13.77       0.7
P1        64    13.78       0.7
P1        64    13.78       0.7
C2/m      64    13.69       1.3
P-1       64    13.90       2.0

The lowest of them:
P21; a 7.694, b 7.674, c 15.427, α 90.0, β 104.1, γ 90.0
Ca 2a 0.669 0.746 0.846
Ca 2a 0.318 0.746 0.143
Ca 2a 0.149 0.746 0.852
Ca 2a 0.801 0.746 0.144
Ta 2a 0.000 0.496 0.000
Ta 2a 0.647 0.000 0.282
Ta 2a 0.859 0.002 0.718
Ta 2a 0.649 0.491 0.283
Ta 2a 0.860 0.490 0.717
Ta 2a 0.500 0.996 0.000
Tl 2a 0.418 0.746 0.501
Tl 2a 0.943 0.790 0.500
O 2a 0.824 0.038 0.601
O 2a 0.727 0.039 0.399
O 2a 0.613 0.992 0.734
O 2a 0.873 0.746 0.726
O 2a 0.874 0.499 0.239
O 2a 0.649 0.746 0.276
O 2a 0.560 0.746 0.981
O 2a 0.759 0.435 0.018
O 2a 0.539 0.950 0.127
O 2a 0.900 0.951 0.874
O 2a 0.827 0.450 0.601
O 2a 0.731 0.449 0.399
O 2a 0.615 0.500 0.734
O 2a 0.372 0.746 0.764
O 2a 0.873 0.992 0.239
O 2a 0.121 0.746 0.236
O 2a 0.968 0.746 0.030
O 2a 0.758 0.057 0.018
O 2a 0.540 0.542 0.127
O 2a 0.901 0.541 0.874
Ca has 6 to 8 O at 2.32–2.79 Å; Ta has 5 or 6 O at 1.77–2.01 Å, not counting longer bonds; Tl has 4 or 8 O at 2.64–3.28 Å.

The lowest states of the two searches for CaTa2Tl2O7, in the potential:
group  atoms  Å³/atom  meV/atom
Cmc21     24    14.76       0.0
Cmc21     24    14.75       0.0
P-1       48    14.73      10.0
C2/c      24    14.70      11.1
P2/c      24    14.63      11.8
P-1       48    15.11      26.2
P-1       48    15.11      26.3
P1        48    14.81      26.6
P1        48    14.81      26.6
P-1       48    14.76      27.1
P21/m     48    14.81      35.1
P1        48    15.28      48.8

The lowest of them:
Cmc21; a 23.853, b 5.402, c 5.496, α 90.0, β 90.0, γ 90.0
Ca 4a 0.000 0.744 0.285
Ta 8b 0.414 0.750 0.250
Tl 8b 0.195 0.756 0.303
O 8b 0.161 0.331 0.241
O 8b 0.091 0.058 0.928
O 8b 0.064 0.539 0.020
O 4a 0.000 0.170 0.211
Ca has 8 O at 2.33–2.55 Å; Ta has 6 O at 1.86–2.10 Å; Tl has 3 O at 2.45–2.75 Å.

The lowest states of the two searches for TaTl3O4, in the potential:
group  atoms  Å³/atom  meV/atom
C2/c      16    17.40       0.0
C2/c      16    17.39       0.0
P-1       16    18.26       1.3
P-1       16    18.26       1.3
P-1       32    17.91       1.7
P-1       48    18.06       2.2
P-1       16    18.32       2.7
P-1       48    18.33       2.7
P-1       32    17.68       5.1
P-1       16    20.25       7.9
P-1       16    20.24       7.9
P-1       16    20.46       9.0

The lowest of them:
C2/c; a 12.653, b 8.371, c 5.540, α 90.0, β 108.4, γ 90.0
Ta 4e 0.000 0.098 0.750
Tl 4e 0.000 0.648 0.750
Tl 8f 0.239 0.385 0.740
O 8f 0.919 0.913 0.513
O 8f 0.888 0.243 0.558
Ta has 6 O at 1.91–2.08 Å; Tl has 3 or 4 O at 2.39–2.86 Å.
